# Thermoelectric transport: MnAg2B12O21, polymorph S11

The nominal charges in MnAg2B12O21 are Mn +2, Ag +2, B +3 and O -2.

Seebeck coefficient from the bands alone at 300 K, by net doping, for S11 with a gap of 1.67 eV, in μV/K (VASP, r²SCAN+U without spin–orbit coupling; BoltzTraP2; ± is the largest change with a tenth of the k-points left out)
| State | Carriers | 10¹⁸ per cm³ | 10¹⁹ | 10²⁰ | 10¹⁹, with the rate following the density of states |
| --- | --- | --- | --- | --- | --- |
| S11 | holes (too heavy for band transport) | +733 | +534 ± 1 | +335 | +505 |

Flat bands
The electrons of S11 have a mass over 30, so a band's Seebeck coefficient doesn't apply to them.

Spins
U − J is 1.6 eV on Mn d, as fixed by matching HSE06's moment in this compound. The moments were started parallel, which needn't be the lowest order, and the cell ended with 3.0 μB. That state is kept at every temperature. That parts the two spins' edges by 10 meV for holes and 884 meV for electrons. Once heat disorders the moments both spins would count alike, which can double a band's effective density of states and add up to (k/e) ln 2 to the size of its Seebeck coefficient.

No power factor or zT
Neither is given for holes and electrons, since their scattering wasn't calculated.
